# A search for the whole electrode reaction for S69: Be2VBr8

Its self-consistent runs, the preliminary ones and those for corrections included. Energies and band edges depend on the cutoff and k-points, and different programs and functionals share no zero
| Program | Functional | Cutoff (eV) | Cell | Å³/atom | k-points | Energy (eV) | Pressure (GPa) | Largest force (eV/Å) |
| --- | --- | --- | --- | --- | --- | --- | --- | --- |
| VASP | r2scan+rvv10 (spin) | 500 | Be2Br4 | 28.500 | 11 | −67.76746 |  | 0.0658 |
| VASP | r2scan+rvv10 | 600 | Be2Br4 | 26.728 | 6 | −67.77879 | −0.026 | 0.0016 |
| VASP | r2scan+rvv10 | 600 | Be2Br4 | 26.728 | 30 | −67.79640 | −0.082 | 0.0155 |
| VASP | r2scan+rvv10 (spin) | 500 | V2Br6 | 29.752 | 5 | −119.15554 |  | 0.1974 |
| VASP | r2scan+rvv10 (spin) | 600 | V2Br6 | 27.795 | 5 | −119.16826 | −0.021 | 0.0040 |
| VASP | r2scan+rvv10 (spin) | 600 | V2Br6 | 27.795 | 24 | −119.03781 | −0.106 | 0.2297 |
| VASP | r2scan+rvv10 | 500 | V2Br6 | 27.795 | 14 | −116.55772 |  | 0.1797 |
| VASP | r2scan+rvv10 (spin) | 500 | V2Br6 | 27.795 | 14 | −119.00488 |  | 0.2319 |
| VASP | r2scan+rvv10 (spin) | 500 | V2Br6 | 27.795 | 14 | −118.85414 |  | 0.1923 |
| VASP | r2scan+rvv10 (spin) | 500 | V4Br12 | 27.795 | 8 | −237.96611 |  | 0.2260 |
| VASP | r2scan+rvv10 (spin) | 500 | V4Br12 | 27.795 | 8 | −237.71246 |  | 0.1921 |
| VASP | r2scan+rvv10 (spin) | 500 | V4Br12 | 27.795 | 20 | −238.54354 |  | 0.3694 |
| VASP | r2scan+rvv10 (spin) | 500 | V4Br12 | 27.795 | 20 | −238.08506 |  | 0.2170 |
| VASP | r2scan+rvv10 (spin) | 600 | V4Br12 | 27.405 | 10 | −238.75613 | −0.022 | 0.0035 |
| VASP | r2scan+rvv10 (spin) | 600 | V4Br12 | 27.405 | 26 | −238.75949 | 0.015 | 0.0049 |
| VASP | r2scan+rvv10 (spin) | 500 | V1Br4 | 30.481 | 14 | −72.63949 |  | 0.0452 |
| VASP | r2scan+rvv10 (spin) | 600 | V1Br4 | 27.547 | 14 | −72.73721 | 0.029 | 0.0104 |
| VASP | r2scan+rvv10 (spin) | 600 | V1Br4 | 27.614 | 14 | −72.73727 | −0.002 | 0.0013 |
| VASP | r2scan+rvv10 (spin) | 600 | V1Br4 | 27.614 | 64 | −72.73831 | 0.024 | 0.0016 |
| VASP | r2scan+rvv10 | 500 | V1Br4 | 27.614 | 21 | −72.11377 |  | 0.0756 |
| VASP | r2scan+rvv10 (spin) | 500 | V1Br4 | 27.614 | 21 | −72.72122 |  | 0.0040 |
| VASP | r2scan+rvv10 (spin) | 500 | V2Br8 | 27.614 | 14 | −145.42291 |  | 0.0527 |
| VASP | r2scan+rvv10 (spin) | 500 | V1Br4 | 27.614 | 25 | −72.72122 |  | 0.0051 |
| VASP | r2scan+rvv10 (spin) | 500 | V2Br8 | 27.614 | 12 | −145.43766 |  | 0.0090 |
| VASP | r2scan+rvv10 (spin) | 500 | V2Br8 | 27.614 | 14 | −145.42042 |  | 0.0480 |
| VASP | r2scan+rvv10 (spin) | 500 | V1Br4 | 27.614 | 26 | −72.72115 |  | 0.0061 |
| VASP | r2scan+rvv10 (spin) | 500 | V2Br8 | 27.614 | 15 | −145.44093 |  | 0.0054 |
| VASP | r2scan+rvv10 (spin) | 600 | V1Br4 | 27.614 | 46 | −72.73826 | 0.022 | 0.0016 |
| VASP | r2scan+rvv10 (spin) | 500 | V1Br4 | 30.481 | 30 | −72.64043 |  | 0.0454 |
| VASP | r2scan+rvv10 (spin) | 500 | V2Br8 | 30.481 | 18 | −145.29138 |  | 0.0532 |
| VASP | r2scan+rvv10 (spin) | 500 | V1Br4 | 30.481 | 35 | −72.64045 |  | 0.0459 |
| VASP | r2scan+rvv10 (spin) | 500 | Be8V4 | 9.655 | 10 | −100.74866 |  | 0.0625 |
| VASP | r2scan+rvv10 (spin) | 600 | Be8V4 | 9.613 | 10 | −100.79530 | 0.110 | 0.0132 |
| VASP | r2scan+rvv10 | 500 | Be8V4 | 9.613 | 30 | −100.73245 |  | 0.0644 |
| VASP | r2scan+rvv10 (spin) | 500 | Be8V4 | 9.613 | 30 | −100.75862 |  | 0.0473 |
| VASP | r2scan+rvv10 (spin) | 500 | Be8V4 | 9.613 | 30 | −100.73209 |  | 0.0647 |
| VASP | r2scan+rvv10 (spin) | 500 | Be8V4 | 9.613 | 30 | −100.77327 |  | 0.0480 |
| VASP | r2scan+rvv10 (spin) | 500 | Be8V4 | 9.613 | 30 | −100.69391 |  | 0.1776 |
| VASP | r2scan+rvv10 (spin) | 500 | Be16V8 | 9.613 | 39 | −201.53653 |  | 0.0368 |
| VASP | r2scan+rvv10 (spin) | 500 | Be16V8 | 9.613 | 39 | −201.53576 |  | 0.0529 |
| VASP | r2scan+rvv10 (spin) | 600 | Be8V4 | 9.613 | 48 | −100.82973 | 0.722 | 0.0614 |
| VASP | r2scan+rvv10 (spin) | 500 | Li1Br1 | 20.878 | 10 | −20.60768 |  | 0.0000 |
| VASP | r2scan+rvv10 | 600 | Li1Br1 | 20.242 | 8 | −20.60864 | 0.021 | 0.0000 |
| VASP | r2scan+rvv10 | 600 | Li1Br1 | 20.242 | 29 | −20.61835 | −0.082 | 0.0000 |
